# HSE06 in a strained film for S74: Li2Pb3XeO9

Its self-consistent runs
| Program | Functional | Cutoff (eV) | Cell | Å³/atom | k-points | Energy (eV) | Pressure (GPa) | Largest force (eV/Å) |
| --- | --- | --- | --- | --- | --- | --- | --- | --- |
| Our DFT code | r2scan+rvv10 (spin) | 500 | Li8Pb12Xe4O36 | 18.326 | 19 | −186719.45672 | −0.193 | 0.0019 |
| Our DFT code | r2scan+rvv10 (spin) | 500 | Li8Pb12Xe4O36 | 18.510 | 19 | −186719.41128 | −0.483 | 0.0008 |
| Our DFT code | r2scan+rvv10 (spin) | 500 | Li8Pb12Xe4O36 | 18.510 | 19 | −186719.42709 | −0.394 | 0.0622 |
| Our DFT code | r2scan+rvv10 (spin) | 500 | Li8Pb12Xe4O36 | 18.510 | 19 | −186719.42732 | −0.390 | 0.0020 |
| Our DFT code | r2scan+rvv10 (spin) | 500 | Li8Pb12Xe4O36 | 18.510 | 19 | −186719.44700 | −0.241 | 0.0011 |
| Our DFT code | r2scan+rvv10 (spin) | 500 | Li8Pb12Xe4O36 | 18.326 | 19 | −186719.45067 | −0.173 | 0.0015 |
| Our DFT code | r2scan+rvv10 (spin) | 500 | Li8Pb12Xe4O36 | 18.326 | 19 | −186719.45601 | −0.194 | 0.0020 |
| Our DFT code | r2scan+rvv10 (spin) | 500 | Li8Pb12Xe4O36 | 18.326 | 19 | −186719.44373 | −0.191 | 0.0059 |
| Our DFT code | r2scan+rvv10 (spin) | 500 | Li8Pb12Xe4O36 | 18.326 | 19 | −186719.44375 | −0.191 | 0.0015 |
| Our DFT code | r2scan+rvv10 (spin) | 500 | Li8Pb12Xe4O36 | 18.267 | 19 | −186719.45573 | 0.027 | 0.0021 |
| Our DFT code | r2scan+rvv10 (spin) | 500 | Li8Pb12Xe4O36 | 18.385 | 19 | −186719.43426 | −0.417 | 0.0011 |
| Our DFT code | r2scan+rvv10 (spin) | 500 | Li8Pb12Xe4O36 | 18.282 | 19 | −186719.45429 | 0.027 | 0.0009 |
| Our DFT code | r2scan+rvv10 (spin) | 500 | Li8Pb12Xe4O36 | 18.370 | 19 | −186719.43591 | −0.418 | 0.0017 |
